# A search under pressure: Zr5Se4Xe12N24Cl12

DFT here is VASP in r²SCAN+rVV10.

Xe at 5 GPa, as DFT relaxed it:
P63/mmc; a 3.840, b 3.840, c 6.273, α 90.0, β 90.0, γ 120.0
Xe 2d 0.333 0.667 0.750
.

VASP's OSZICAR for Xe at 5 GPa, and the stress from its OUTCAR, to which the script adds a correction for the finite basis (the Pulay stress):
       N       E                     dE             d eps       ncg     rms          rms(c)
DAV:   1    -0.464928151130E+02   -0.46493E+02   -0.40876E-01  3696   0.211E+00    0.617E-01
DAV:   2    -0.464923345379E+02    0.48058E-03   -0.66247E-03  5328   0.263E-01    0.400E-01
DAV:   3    -0.464923951317E+02   -0.60594E-04   -0.21576E-03  4096   0.129E-01    0.326E-02
DAV:   4    -0.464923833098E+02    0.11822E-04   -0.11567E-04  5280   0.284E-02    0.265E-02
DAV:   5    -0.464923905980E+02   -0.72882E-05   -0.74568E-06  4528   0.105E-02    0.187E-03
DAV:   6    -0.464923902579E+02    0.34015E-06   -0.84301E-08  4336   0.101E-03
   1 F= -.46492390E+02 E0= -.46492390E+02  d E =-.128851E-14
  in kB      49.85744    49.85744    49.84546    -0.00000     0.00000     0.00000
  external pressure =       49.85 kB  Pullay stress =        0.00 kB

ZrSe2Cl2 at 5 GPa, as DFT relaxed it:
C2/m; a 6.281, b 11.958, c 6.326, α 90.0, β 112.7, γ 90.0
Zr 4h 0.000 0.145 0.500
Se 4i 0.850 0.000 0.135
Se 4i 0.639 0.000 0.367
Cl 8j 0.278 0.286 0.753
Zr has 4 Cl at 2.51–2.63 Å; Se–Se contacts of 2.33 Å.

VASP's OSZICAR for ZrSe2Cl2 at 5 GPa, and the stress from its OUTCAR, to which the script adds a correction for the finite basis (the Pulay stress):
       N       E                     dE             d eps       ncg     rms          rms(c)
DAV:   1    -0.143740149556E+03   -0.14374E+03   -0.34531E+00  4611   0.980E+00    0.209E+00
DAV:   2    -0.143710620821E+03    0.29529E-01   -0.93703E-02  6484   0.220E+00    0.119E+00
DAV:   3    -0.143706497410E+03    0.41234E-02   -0.30205E-02  5413   0.821E-01    0.515E-01
DAV:   4    -0.143707184563E+03   -0.68715E-03   -0.50052E-03  6196   0.367E-01    0.122E-01
DAV:   5    -0.143707131222E+03    0.53341E-04   -0.37298E-04  5534   0.966E-02    0.360E-02
DAV:   6    -0.143707134038E+03   -0.28160E-05   -0.67685E-05  5444   0.442E-02    0.740E-03
DAV:   7    -0.143707133509E+03    0.52899E-06   -0.26444E-06  2914   0.116E-02
   1 F= -.14370713E+03 E0= -.14370713E+03  d E =-.173574E-16
  in kB      47.69790    48.49703    47.55697    -0.00000    -0.00000     0.75211
  external pressure =       47.92 kB  Pullay stress =        0.00 kB

N at 5 GPa, as DFT relaxed it:
R-3c; a 8.157, b 8.157, c 11.336, α 90.0, β 90.0, γ 120.0
N 36f 0.125 0.727 0.947
N 12c 0.333 0.667 0.118
N–N contacts of 1.09–1.10 Å.

VASP's OSZICAR for N at 5 GPa, and the stress from its OUTCAR, to which the script adds a correction for the finite basis (the Pulay stress):
       N       E                     dE             d eps       ncg     rms          rms(c)
DAV:   1    -0.143407661024E+03   -0.14341E+03   -0.27754E+00  4696   0.215E+01    0.129E+00
DAV:   2    -0.143397870792E+03    0.97902E-02   -0.83337E-02  5056   0.190E+00    0.693E-01
DAV:   3    -0.143396407767E+03    0.14630E-02   -0.15966E-02  6022   0.926E-01    0.141E-01
DAV:   4    -0.143396453270E+03   -0.45503E-04   -0.39782E-04  5792   0.157E-01    0.538E-02
DAV:   5    -0.143396460126E+03   -0.68559E-05   -0.55634E-05  5195   0.422E-02    0.686E-03
DAV:   6    -0.143396459809E+03    0.31679E-06   -0.19103E-06  2432   0.150E-02
   1 F= -.14339646E+03 E0= -.14339646E+03  d E =-.221825E-12
  in kB      45.66903    45.66903    46.01544    -0.00000     0.00000    -0.00000
  external pressure =       45.78 kB  Pullay stress =        0.00 kB

ZrNCl at 5 GPa, as DFT relaxed it:
R-3m; a 3.568, b 3.568, c 26.295, α 90.0, β 90.0, γ 120.0
Zr 6c 0.667 0.333 0.217
N 6c 0.667 0.333 0.134
Cl 6c 0.333 0.667 0.284
Zr has 7 N/Cl at 2.11–2.72 Å.

VASP's OSZICAR for ZrNCl at 5 GPa, and the stress from its OUTCAR, to which the script adds a correction for the finite basis (the Pulay stress):
       N       E                     dE             d eps       ncg     rms          rms(c)
DAV:   1    -0.912585856915E+02   -0.91259E+02   -0.29012E+00  6952   0.158E+01    0.215E+00
DAV:   2    -0.911558355570E+02    0.10275E+00   -0.17166E-01  6712   0.512E+00    0.900E-01
DAV:   3    -0.911428099643E+02    0.13026E-01   -0.51790E-02  6376   0.154E+00    0.451E-01
DAV:   4    -0.911421467456E+02    0.66322E-03   -0.11238E-02  7288   0.667E-01    0.240E-01
DAV:   5    -0.911418547735E+02    0.29197E-03   -0.95187E-04  6072   0.226E-01    0.517E-02
DAV:   6    -0.911418271275E+02    0.27646E-04   -0.13188E-04  6896   0.989E-02    0.282E-02
DAV:   7    -0.911418209988E+02    0.61288E-05   -0.19625E-05  6656   0.438E-02    0.131E-02
DAV:   8    -0.911418223982E+02   -0.13995E-05   -0.73711E-06  5816   0.216E-02
   1 F= -.91141822E+02 E0= -.91141822E+02  d E =-.528861E-34
  in kB      43.94226    43.94226    43.82679    -0.00000    -0.00000    -0.00000
  external pressure =       43.90 kB  Pullay stress =        0.00 kB

ZrCl4 at 5 GPa, as DFT relaxed it:
I41/a (origin choice 1); a 5.806, b 5.806, c 11.994, α 90.0, β 90.0, γ 90.0
Zr 4b 0.500 0.000 0.250
Cl 16f 0.275 0.836 0.073
Zr has 8 Cl at 2.51–2.67 Å.

VASP's OSZICAR for ZrCl4 at 5 GPa, and the stress from its OUTCAR, to which the script adds a correction for the finite basis (the Pulay stress):
       N       E                     dE             d eps       ncg     rms          rms(c)
DAV:   1    -0.115258690181E+03   -0.11526E+03   -0.43249E+00  5740   0.118E+01    0.313E+00
DAV:   2    -0.115066199126E+03    0.19249E+00   -0.26739E-01  5928   0.411E+00    0.145E+00
DAV:   3    -0.115071350394E+03   -0.51513E-02   -0.73091E-02  5276   0.121E+00    0.754E-01
DAV:   4    -0.115071951837E+03   -0.60144E-03   -0.82768E-03  5776   0.574E-01    0.236E-01
DAV:   5    -0.115071860097E+03    0.91739E-04   -0.14271E-03  5588   0.255E-01    0.564E-02
DAV:   6    -0.115071801870E+03    0.58227E-04   -0.28679E-04  5406   0.831E-02    0.171E-02
DAV:   7    -0.115071801472E+03    0.39858E-06   -0.15925E-05  5308   0.236E-02
   1 F= -.11507180E+03 E0= -.11507180E+03  d E =-.678985E-37
  in kB      47.92939    47.92939    48.61623    -0.00000     0.00000    -0.00000
  external pressure =       48.16 kB  Pullay stress =        0.00 kB
